# Inelastic neutron scattering: RbMgAuBr4, polymorph S2

The nominal charges in RbMgAuBr4 are Rb +1, Mg +2, Au +1 and Br -1.

Inelastic neutron scattering of polymorph S2: peaks of a powder's coherent one-phonon spectrum at 20 K, from the learned potential's phonons, averaged over Q from 2 to 10 1/Å
A peak is a bin, 0.48 meV wide, that stands over three combined standard errors above the dip between it and any higher one. The search starts after the first bin that lies wholly above 0.1 THz, and at most the ten highest are listed.
| Energy (meV) | THz | S (fm² per meV and atom) | Standard error of S over ten batches of directions |
| --- | --- | --- | --- |
| 4.0 | 0.98 | 0.6140 | ±0.0092 |
| 6.9 | 1.67 | 0.3641 | ±0.0064 |
| 11.2 | 2.70 | 0.2570 | ±0.0043 |
| 13.1 | 3.16 | 0.1466 | ±0.0025 |
| 14.0 | 3.39 | 0.1443 | ±0.0018 |
| 17.8 | 4.31 | 0.0738 | ±0.0015 |
| 24.5 | 5.92 | 0.0540 | ±0.0014 |
| 25.5 | 6.15 | 0.0950 | ±0.0015 |
| 28.3 | 6.84 | 0.0525 | ±0.0017 |
| 34.0 | 8.23 | 0.0523 | ±0.0012 |

Limits and warnings
The bars cover the sampling alone. Incoherent scattering, absorption, scattering by several phonons and the modes' widths are left out, as is which Q and E an instrument can reach.
In S2 49% of the rms force at 600 K isn't harmonic, so its values at that temperature and above are rough.
For Rb in S2 53% of the rms force isn't harmonic at 300 K, so that element's motion is rough from there.
No separate long-range electric term is added to the phonons, so the splitting of longitudinal from transverse optical modes is missing at Γ and rough near it.

Wall time and hardware
The phonons, the pair distributions and the neutron spectra together, in the learned potential, for S2 (56 atoms in the cell): 37 s on one H100 and 20 CPU cores, both shared with up to five other calculations.
